# A swap for O1: Sr4Cu8Si5Se3O24

Its self-consistent runs, the preliminary ones and those for corrections included. Energies and band edges depend on the cutoff and k-points, and different programs and functionals share no zero. A gap that is reported also takes in k-points off these meshes
| Program | Functional | Cutoff (eV) | Cell | Å³/atom | k-points | Energy (eV) | Band edges on its mesh (eV) | Pressure (GPa) | Largest force (eV/Å) |
| --- | --- | --- | --- | --- | --- | --- | --- | --- | --- |
| Our DFT code | r2scan+rvv10 | 500 | Sr4Cu8Si5Se3O24 | 14.036 | 10 | −100541.24496 | 7.6722 9.7908 | −0.262 | 0.1417 |
| Our DFT code | r2scan+rvv10 | 500 | Sr4Cu8Si5Se3O24 | 14.017 | 10 | −100541.24727 | 7.6903 9.8213 | 0.000 | 0.0100 |
| Our DFT code | r2scan+rvv10 | 500 | Sr4Cu8Si5Se3O24 | 14.017 | 38 | −100541.24736 | 7.7003 9.8213 | 0.000 | 0.0100 |
| Our DFT code | r2scan+rvv10 | 500 | Sr12Cu24Si15Se9O72 | 14.017 | 3 | −301622.83497 | 7.7942 9.9179 | 0.572 | 0.0177 |
| Our DFT code | r2scan+rvv10 (spin) | 500 | Sr12Cu24Si15Se9O72 | 14.017 | 3 | −301622.83497 | 7.7942 9.9179 | 0.572 | 0.0177 |
| Our DFT code | r2scan+rvv10 | 500 | Sr12Cu24Si15Se9O72 | 14.017 | 3 | −301622.81384 | 7.7738 9.6693 | −0.531 | 0.0168 |
| Our DFT code | r2scan+rvv10 (spin) | 500 | Sr12Cu24Si15Se9O72 | 14.017 | 3 | −301622.81384 | 7.7738 9.6693 | −0.531 | 0.0167 |
| Our DFT code | r2scan+rvv10 | 500 | Sr12Cu24Si15Se9O72 | 14.017 | 3 | −301622.46793 | 8.0462 9.6460 | −0.091 | 0.0028 |
| Our DFT code | r2scan+rvv10 (spin) | 500 | Sr12Cu24Si15Se9O72 | 14.017 | 3 | −301622.46793 | 8.0462 9.6460 | −0.091 | 0.0029 |
| Our DFT code | r2scan+rvv10 (spin) | 500 | Sr12Cu24Si15Se9O72 | 14.017 | 3 | −301622.46793 | 8.0462 9.6460 | −0.091 | 0.0028 |
| Our DFT code | r2scan+rvv10 | 500 | Sr4Cu8Si5Se3O24 | 14.017 | 14 | −100541.24738 | 7.6940 9.8191 | −0.000 | 0.0100 |
| Our DFT code | r2scan+rvv10 | 500 | Sr4Cu8Si5Se3O24 | 14.017 | 10 | −100541.24727 | 7.6903 9.8213 |  |  |
| Our DFT code | r2scan+rvv10 | 500 | Sr4Cu8Si5Se3O24 | 14.017 | 7 | −100541.24742 | 7.6903 9.8407 | −0.000 | 0.0100 |
| Our DFT code | r2scan+rvv10 | 500 | Sr12Cu24Si15Se9O72 | 14.017 | 6 | −301622.83473 | 7.7942 9.9116 | 0.572 | 0.0176 |
| Our DFT code | r2scan+rvv10 | 500 | Sr12Cu24Si15Se9O72 | 14.017 | 6 | −301622.81346 | 7.7724 9.6487 | −0.531 | 0.0167 |
| Our DFT code | r2scan+rvv10 | 500 | Sr12Cu24Si15Se9O72 | 14.017 | 3 | −301623.72703 | 7.7586 9.8558 | −0.187 | 0.0123 |
| Our DFT code | r2scan+rvv10 | 500 | Sr12Cu24Si15Se9O72 | 14.017 | 6 | −301623.72671 | 7.7578 9.8472 | −0.187 | 0.0122 |
